# Charges and bonding: BaSrHgPbO4, polymorph S6

Calculated with VASP (r²SCAN+rVV10, r²SCAN and HSE06).

The nominal charges in BaSrHgPbO4 are Ba +2, Sr +2, Hg +2, Pb +2 and O -2.

Charges and bonding of BaSrHgPbO4 in polymorph S6
Structure: S6 (P1), 64 atoms
Method: Bader basins of the density in r²SCAN with rVV10, by critic2

Bader charges (e) and basin volumes (Å³), as each element's mean (± is the change with lighter settings and to HSE06, and at least 0.01)
Ba: +1.54 ± 0.02, nominal charge +2, volume 24.3
Sr: +1.59 ± 0.01, nominal charge +2, volume 17.5
Hg: +0.78 ± 0.04, nominal charge +2, volume 25.5
Pb: +1.10 ± 0.04, nominal charge +2, volume 27.5, sites from +1.10 to +1.11
O: -1.25 ± 0.02, nominal charge -2, volume 15.9, sites from -1.34 to -1.19
Nominal charges are assumed with the formula, for every polymorph alike, and need not be this structure's oxidation states

Hirshfeld charges (e), as each element's mean
Ba +0.30, Sr +0.32, Hg +0.55, Pb +0.46, O -0.41

Least density on the line between neighbours (e/Å³), as a mean, with their mean distance and the ELF there
Hg–O: 0.91 at 2.00 Å, ELF 0.32
Pb–O: 0.57 at 2.21 Å, ELF 0.26
Ba–O: 0.23 at 2.71 Å, ELF 0.10
Sr–O: 0.22 at 2.56 Å, ELF 0.08
Ba–Pb: 0.06 at 3.82 Å, ELF 0.05
Ba–Ba: 0.06 at 3.64 Å, ELF 0.02
Ba–Sr: 0.04 at 3.77 Å, ELF 0.01
Sr–Pb: 0.03 at 3.93 Å, ELF 0.02

Range of the smooth density's electrostatic energy at the nuclei, among each element's sites (eV; not core levels: no exchange, correlation or one-centre terms)
Ba 0.29, Sr 0.31, Hg 0.08, Pb 0.08, O 0.78

Wall time and hardware
Rough PBE steps, only to start the orbitals (for the charges), in VASP at 600 eV, 64 atoms of S6 (P1), 8 k-points, 380 bands: 2006 s on 16 CPU cores (AMD EPYC)
r²SCAN+rVV10, self-consistent (for the charges), in VASP at 600 eV, 64 atoms of S6 (P1), 8 k-points, 380 bands: 1838 s on 16 CPU cores (AMD EPYC)
r²SCAN+rVV10, ELF of converged orbitals (for the charges), in VASP at 600 eV, 64 atoms of S6 (P1), 8 k-points, 380 bands: 29 s on 16 CPU cores (AMD EPYC)
Rough PBE steps, only to start the orbitals (for the charges' error bars), in VASP at 500 eV, 64 atoms of S6 (P1), 2 k-points, 378 bands: 329 s on 16 CPU cores (AMD EPYC)
r²SCAN, self-consistent (for the charges' error bars), in VASP at 500 eV, 64 atoms of S6 (P1), 2 k-points, 378 bands: 331 s on 16 CPU cores (AMD EPYC)
HSE06, self-consistent from converged r²SCAN orbitals (for the charges' error bars), in VASP at 500 eV, 64 atoms of S6 (P1), 2 k-points, 352 bands: 2685 s on 16 CPU cores (AMD EPYC)
Bader basins in critic2, 64 atoms of S6 (P1), grid 108×192×216: 16.6 s with 16 CPU threads (AMD EPYC)
Hirshfeld charges in critic2, 64 atoms of S6 (P1), grid 108×192×216: 33.3 s with 16 CPU threads (AMD EPYC)
